# A search for the first reaction for S4: Sr2HSN

Its self-consistent runs, the preliminary ones and those for corrections included. Energies and band edges depend on the cutoff and k-points, and different programs and functionals share no zero
| Program | Functional | Cutoff (eV) | Cell | Å³/atom | k-points | Energy (eV) | Pressure (GPa) | Largest force (eV/Å) |
| --- | --- | --- | --- | --- | --- | --- | --- | --- |
| VASP | r2scan+rvv10 (spin) | 500 | Sr1S1 | 27.654 | 10 | −32.35465 |  | 0.0000 |
| VASP | r2scan+rvv10 | 600 | Sr1S1 | 27.255 | 8 | −32.35205 | −0.009 | 0.0000 |
| VASP | r2scan+rvv10 | 600 | Sr1S1 | 27.255 | 20 | −32.35775 | −0.011 | 0.0000 |
| VASP | r2scan+rvv10 (spin) | 500 | Sr4H4N4 | 13.893 | 12 | −138.14850 |  | 0.1686 |
| VASP | r2scan+rvv10 | 600 | Sr4H4N4 | 13.649 | 10 | −138.18239 | −0.018 | 0.0148 |
| VASP | r2scan+rvv10 | 600 | Sr4H4N4 | 13.649 | 30 | −138.19137 | −0.021 | 0.0123 |
| VASP | r2scan+rvv10 | 600 | O1H2 | 650.000 | 1 | −15.06426 | −0.002 | 0.0012 |
| VASP | r2scan+rvv10 | 600 | O1H2 | 650.000 | 1 | −15.06427 | −0.002 | 0.0012 |
| VASP | r2scan+rvv10 (spin) | 500 | H24O12 | 7.553 | 6 | −189.25167 |  | 0.1471 |
| VASP | r2scan+rvv10 | 600 | H24O12 | 7.623 | 6 | −189.36404 | 0.038 | 0.0119 |
| VASP | r2scan+rvv10 | 600 | H24O12 | 7.623 | 16 | −189.36406 | −0.232 | 0.0119 |
| VASP | r2scan+rvv10 (spin) | 500 | H24O12 | 7.799 | 6 | −189.14530 |  | 0.1302 |
| VASP | r2scan+rvv10 | 600 | H24O12 | 7.701 | 6 | −189.29031 | 0.011 | 0.0062 |
| VASP | r2scan+rvv10 | 600 | H24O12 | 7.701 | 18 | −189.29003 | −0.193 | 0.0065 |
| VASP | r2scan+rvv10 (spin) | 500 | H8O4 | 6.227 | 12 | −63.04217 |  | 0.1829 |
| VASP | r2scan+rvv10 | 600 | H8O4 | 6.064 | 12 | −63.09340 | 0.126 | 0.0226 |
| VASP | r2scan+rvv10 | 600 | H8O4 | 6.064 | 40 | −63.09294 | −0.169 | 0.0225 |
| VASP | r2scan+rvv10 (spin) | 500 | Sr1O1 | 17.213 | 10 | −31.40362 |  | 0.0000 |
| VASP | r2scan+rvv10 | 600 | Sr1O1 | 16.991 | 10 | −31.40399 | 0.029 | 0.0000 |
| VASP | r2scan+rvv10 | 600 | Sr1O1 | 16.991 | 29 | −31.40436 | 0.030 | 0.0000 |
| VASP | r2scan+rvv10 (spin) | 500 | Sr2H8N4 | 11.722 | 8 | −111.57019 |  | 0.1142 |
| VASP | r2scan+rvv10 | 600 | Sr2H8N4 | 11.521 | 5 | −111.62005 | 0.017 | 0.0044 |
| VASP | r2scan+rvv10 | 600 | Sr2H8N4 | 11.521 | 20 | −111.62368 | −0.123 | 0.0063 |
